# Optical properties: SrMnAg2I8, polymorph F3

The nominal charges in SrMnAg2I8 are Sr +2, Mn +4, Ag +1 and I -1.

Optical properties of SrMnAg2I8 in polymorph F3
Structure: F3-1 (P1), 48 atoms, standing for 100% of the weight at 300 K
That share includes any other orderings that were assigned to it
Spins: collinear, with opposed sublattices, the lowest order found in this cell; U − J: Mn 1.8 eV, as calculated in VASP for this composition, chosen within the range tried to match HSE06's moment
Method: independent electrons in r²SCAN+rVV10+U, shifted by 0.58 eV to HSE06's gap
Left out: excitons, local fields (not in the ±; a field response has them), transitions that need a phonon, spin–orbit coupling in the spectrum, bands over 22 eV up, transitions within an open shell
Not converged: absorption just above the edge, and so its onset and a film's efficiency
Not converged with the k-mesh: the permittivity and index


VASP, diagonal of the static dielectric tensor before the shift (principal values and birefringence use the whole tensor)
     E(ev)        X           Y           Z
    0.000000    5.260113    9.237696    5.470492

VASP, HSE06's levels at the band edges (eV)
 spin component 1
 k-point     1 :       0.0000    0.0000    0.0000
  band No.  band energies     occupation
    237       2.3990      1.00000
    238       2.5202      1.00000
    239       3.9811      0.00000
    240       4.6880      0.00000
 spin component 2
 k-point     1 :       0.0000    0.0000    0.0000
  band No.  band energies     occupation
    237       2.4230      1.00000
    238       2.5142      1.00000
    239       3.9810      0.00000
    240       4.6900      0.00000

Direct transitions in r²SCAN+rVV10+U, with oscillator strengths f along x, y, z
lowest: 0.876 eV at Γ in spin 1, (I p 71% and Ag d 27%) → (I p 86%), f = 0.0003, 0.0198, 0.0081
lowest with f ≥ 0.05: 1.013 eV at Γ in spin 1, (I p 66% and Ag d 32%) → (I p 86%), f = 0.0020, 0.0535, 0.0073

First and highest prominent peaks of the mean ε₂ below 11 eV
2.18 eV: 4.46, I p → I p 62% and Ag d → I p 20%
7.40 eV: 6.58, I p → Sr d 26% and I p → I p 12%

Gap within each spin, in r²SCAN+U and in HSE06, both at 500 eV on a 3×1×1 mesh plus the band edges' points, with no rVV10 (eV)
spin 1: 0.88, 1.46
spin 2: 0.89, 1.47

Colour of daylight after 10 µm (CIELAB)
after the shift: L* 0, a* 0, b* 0
with no shift: L* 0, a* 0, b* 0

Values (± is the change between k-meshes, and at least the last digit; the spectrum's two meshes share their count along a₂ and a₃)
Gap in r²SCAN+rVV10+U (eV): 0.88
Gap in HSE06 (eV): 1.46 ± 0.02
Least direct gap after the shift (eV): 1.46 ± 0.02
Gap in HSE06 with r²SCAN+U's spin–orbit change (eV): 1.43 ± 0.02
Mean electronic permittivity after the shift: 5.86 ± 0.38
Most that the missing bands could add to it, by the sum rule: 0.22
Mean permittivity with no shift: 6.65
Mean index at 1064 nm: 2.515 ± 0.097
Birefringence at 1064 nm without local fields: 0.858 ± 0.020
Energy at which absorption first reaches 1 per µm (eV): 1.67 ± 0.14
Absorption 0.5 eV above the least direct gap (1/µm): 8.0 ± 4.1
Ideal solar efficiency of a 500 nm film (%): 26.1 ± 4.9
Solar limit of a perfect absorber with the same gap (%): 32.6 ± 0.3



Wall time and hardware
r²SCAN+rVV10+U, self-consistent (for the spectrum), in VASP at 600 eV, 48 atoms of F3-1 (P1), 6 k-points, 285 bands: 2439 s on 60 CPU cores (Intel(R) Xeon(R) Processor)
r²SCAN+rVV10+U, dielectric function at the held density (for the spectrum), in VASP at 600 eV, 48 atoms of F3-1 (P1), 1 k-point, 720 bands: 174 s on 60 CPU cores (Intel(R) Xeon(R) Processor)
r²SCAN+rVV10+U, dielectric function at the held density (for the spectrum), in VASP at 600 eV, 48 atoms of F3-1 (P1), 3 k-points, 720 bands: 455 s on 60 CPU cores (Intel(R) Xeon(R) Processor)
r²SCAN+rVV10+U, dipoles at single k-points at the held density (for the spectrum), in VASP at 600 eV, 48 atoms of F3-1 (P1), 2 k-points, 300 bands: 435 s on 60 CPU cores (Intel(R) Xeon(R) Processor)
r²SCAN+U, self-consistent (for HSE06's gap), in VASP at 500 eV, 48 atoms of F3-1 (P1), 2 k-points, 285 bands: 1089 s on 30 CPU cores (Intel(R) Xeon(R) Processor)
r²SCAN+U, continued with the band edges' points (for HSE06's gap), in VASP at 500 eV, 48 atoms of F3-1 (P1), 2 k-points, 285 bands: 395 s on 30 CPU cores (Intel(R) Xeon(R) Processor)
HSE06, self-consistent from converged r²SCAN+U orbitals (for HSE06's gap), in VASP at 500 eV, 48 atoms of F3-1 (P1), 2 k-points, 255 bands: 1879 s on 30 CPU cores (Intel(R) Xeon(R) Processor)
r²SCAN+U, self-consistent (for the error bar of HSE06's gap), in VASP at 500 eV, 48 atoms of F3-1 (P1), 2 k-points, 285 bands: 1490 s on 30 CPU cores (AMD EPYC)
r²SCAN+U, continued with the band edges' points (for the error bar of HSE06's gap), in VASP at 500 eV, 48 atoms of F3-1 (P1), 2 k-points, 285 bands: 475 s on 30 CPU cores (AMD EPYC)
HSE06, self-consistent from converged r²SCAN+U orbitals (for the error bar of HSE06's gap), in VASP at 500 eV, 48 atoms of F3-1 (P1), 2 k-points, 255 bands: 1316 s on 30 CPU cores (AMD EPYC)
r²SCAN+U, self-consistent (for the spin–orbit change), in VASP at 500 eV, 48 atoms of F3-1 (P1), 2 k-points, 285 bands: 374 s on 60 CPU cores (Intel(R) Xeon(R) Processor)
r²SCAN+U, continued with the band edges' points (for the spin–orbit change), in VASP at 500 eV, 48 atoms of F3-1 (P1), 2 k-points, 285 bands: 149 s on 60 CPU cores (Intel(R) Xeon(R) Processor)
Rough PBE+U steps, only to start the orbitals of spinors (for the spin–orbit change), in VASP at 500 eV, 48 atoms of F3-1 (P1), 3 k-points, 570 bands: 461 s on 60 CPU cores (Intel(R) Xeon(R) Processor)
r²SCAN+U with spin–orbit coupling, self-consistent (for the spin–orbit change), in VASP at 500 eV, 48 atoms of F3-1 (P1), 3 k-points, 570 bands: 1604 s on 60 CPU cores (Intel(R) Xeon(R) Processor)
r²SCAN+U with spin–orbit coupling, continued with the band edges' points (for the spin–orbit change), in VASP at 500 eV, 48 atoms of F3-1 (P1), 3 k-points, 570 bands: 563 s on 60 CPU cores (Intel(R) Xeon(R) Processor)

Further known sources of error: the limited number of empty bands.
